# Charges and bonding: Li2Cr2AsBr5, polymorph S7

The nominal charges in Li2Cr2AsBr5 are Li +1, Cr +3, As -3 and Br -1.

Charges and bonding of Li2Cr2AsBr5 in polymorph S7
Structure: S7 (Pm), 20 atoms
Spins: parallel, the lowest order found in this cell; U − J: Cr 2.1 eV, as calculated in VASP for this composition, chosen within the range tried to match HSE06's moment
Method: Bader basins of the density in r²SCAN+U with rVV10, by critic2

Bader charges (e) and basin volumes (Å³), as each element's mean (± is the change with lighter settings and to HSE06, and at least 0.01)
Li: +0.91 ± 0.01, nominal charge +1, volume 3.8
Cr: +1.19 ± 0.03, nominal charge +3, volume 12.9, sites from +1.10 to +1.28
As: -0.43 ± 0.04, nominal charge -3, volume 32.3
Br: -0.75 ± 0.01, nominal charge -1, volume 35.2, sites from -0.90 to -0.65
Nominal charges are assumed with the formula, for every polymorph alike, and need not be this structure's oxidation states

Hirshfeld charges (e), as each element's mean
Li +0.11, Cr +0.28, As -0.07, Br -0.14

Least density on the line between neighbours (e/Å³), as a mean, with their mean distance and the ELF there
As–As: 0.38 at 2.67 Å, ELF 0.61
Cr–As: 0.33 at 2.62 Å, ELF 0.34
Cr–Br: 0.27 at 2.67 Å, ELF 0.17
Li–Br: 0.08 at 2.67 Å, ELF 0.02

Range of the smooth density's electrostatic energy at the nuclei, among each element's sites (eV; not core levels: no exchange, correlation or one-centre terms)
Li 0.10, Cr 0.23, As 0.00, Br 1.45

Moments of 0.1 μB or more, in spheres (radii Cr 1.14 Å; the spin outside is missed, so projected moments can be larger)
Cr +3.56, +3.60, +3.56, +3.60

Wall time and hardware
r²SCAN+rVV10+U, self-consistent (for the charges), in VASP at 600 eV, 20 atoms of S7 (Pm), 16 k-points, 110 bands: 772 s on 16 CPU cores (AMD EPYC)
r²SCAN+rVV10+U, ELF of converged orbitals (for the charges), in VASP at 600 eV, 20 atoms of S7 (Pm), 16 k-points, 112 bands: 13 s on 16 CPU cores (AMD EPYC)
r²SCAN+U, self-consistent (for the charges' error bars), in VASP at 500 eV, 20 atoms of S7 (Pm), 4 k-points, 112 bands: 194 s on 16 CPU cores (Intel(R) Xeon(R) Processor)
HSE06, self-consistent from converged r²SCAN+U orbitals (for the charges' error bars), in VASP at 500 eV, 20 atoms of S7 (Pm), 4 k-points, 100 bands: 921 s on 16 CPU cores (Intel(R) Xeon(R) Processor)
Bader basins in critic2, 20 atoms of S7 (Pm), grid 64×128×300: 6.2 s with 16 CPU threads (AMD EPYC)
Hirshfeld charges in critic2, 20 atoms of S7 (Pm), grid 64×128×300: 18.8 s with 16 CPU threads (AMD EPYC)
